# A search for the full decomposition for F1-1: BaSrHgPbO4

Its self-consistent runs, the preliminary ones and those for corrections included. Energies and band edges depend on the cutoff and k-points, and different programs and functionals share no zero
| Program | Functional | Cutoff (eV) | Cell | Å³/atom | k-points | Energy (eV) | Pressure (GPa) | Largest force (eV/Å) |
| --- | --- | --- | --- | --- | --- | --- | --- | --- |
| VASP | r2scan+rvv10 (spin) | 500 | Ba2Pb1O4 | 17.839 | 9 | −149.28579 |  | 0.1005 |
| VASP | r2scan+rvv10 | 600 | Ba2Pb1O4 | 17.578 | 8 | −149.29722 | 0.024 | 0.0117 |
| VASP | r2scan+rvv10 | 600 | Ba2Pb1O4 | 17.578 | 20 | −149.29986 | 0.033 | 0.0141 |
| VASP | r2scan+rvv10 (spin) | 500 | Sr4Pb2O8 | 15.705 | 12 | −268.10270 |  | 0.0444 |
| VASP | r2scan+rvv10 | 600 | Sr4Pb2O8 | 15.523 | 8 | −268.10927 | −0.017 | 0.0039 |
| VASP | r2scan+rvv10 | 600 | Sr4Pb2O8 | 15.523 | 30 | −268.11387 | 0.020 | 0.0048 |
| VASP | r2scan+rvv10 (spin) | 500 | Ba2Hg1Pb1 | 38.462 | 4 | −161.82610 |  | 0.0000 |
| VASP | r2scan+rvv10 | 600 | Ba2Hg1Pb1 | 37.514 | 4 | −161.84789 | 0.005 | 0.0000 |
| VASP | r2scan+rvv10 | 600 | Ba2Hg1Pb1 | 37.514 | 11 | −161.96171 | −0.172 | 0.0000 |
| VASP | r2scan+rvv10 | 600 | Ba2Hg1Pb1 | 37.514 | 10 | −161.94888 | −0.216 | 0.0000 |
| VASP | r2scan+rvv10 | 600 | Ba2Hg1Pb1 | 37.514 | 35 | −161.95892 | −0.203 | 0.0000 |
| VASP | r2scan+rvv10 (spin) | 500 | Sr2Hg1Pb1 | 33.282 | 8 | −146.24521 |  | 0.0000 |
| VASP | r2scan+rvv10 | 600 | Sr2Hg1Pb1 | 32.621 | 8 | −146.26113 | −0.039 | 0.0000 |
| VASP | r2scan+rvv10 | 600 | Sr2Hg1Pb1 | 32.621 | 16 | −146.27651 | −0.131 | 0.0000 |
| VASP | r2scan+rvv10 | 600 | Sr2Hg1Pb1 | 32.621 | 16 | −146.27651 | −0.132 | 0.0000 |
